# HSE06 under pressure for S7: TiXeO3

Its self-consistent runs. A gap that is reported also takes in k-points off these meshes
| Program | Functional | Cutoff (eV) | Cell | Å³/atom | k-points | Energy (eV) | Band edges on its mesh (eV) | Pressure (GPa) | Largest force (eV/Å) |
| --- | --- | --- | --- | --- | --- | --- | --- | --- | --- |
| Our DFT code | r2scan+rvv10 (spin) | 500 | Ti12Xe12O36 | 22.858 | 20 | −115464.66139 | 1.3478 3.5869 | 0.008 | 0.0014 |
| Our DFT code | r2scan+rvv10 (spin) | 500 | Ti12Xe12O36 | 23.088 | 20 | −115464.62605 | 1.2562 3.4652 | −0.362 | 0.0011 |
| Our DFT code | r2scan+rvv10 (spin) | 500 | Ti12Xe12O36 | 23.088 | 20 | −115464.61683 | 1.2522 3.4889 | −0.474 | 0.0041 |
| Our DFT code | r2scan+rvv10 (spin) | 500 | Ti12Xe12O36 | 23.088 | 20 | −115464.61683 | 1.2525 3.4889 | −0.474 | 0.0011 |
| Our DFT code | r2scan+rvv10 (spin) | 500 | Ti12Xe12O36 | 23.088 | 20 | −115464.65337 | 1.2613 3.4972 | −0.045 | 0.0011 |
| Our DFT code | r2scan+rvv10 (spin) | 500 | Ti12Xe12O36 | 22.858 | 20 | −115464.66207 | 1.3479 3.5869 | 0.005 | 0.0077 |
| Our DFT code | r2scan+rvv10 (spin) | 500 | Ti12Xe12O36 | 22.858 | 20 | −115464.66207 | 1.3477 3.5869 | 0.005 | 0.0020 |
| Our DFT code | r2scan+rvv10 (spin) | 500 | Ti12Xe12O36 | 22.858 | 20 | −115464.65554 | 1.3529 3.5867 | 0.011 | 0.0076 |
| Our DFT code | r2scan+rvv10 (spin) | 500 | Ti12Xe12O36 | 22.858 | 20 | −115464.65555 | 1.3524 3.5867 | 0.010 | 0.0020 |
| Our DFT code | r2scan+rvv10 (spin) | 500 | Ti12Xe12O36 | 22.858 | 20 | −115464.63415 | 1.3497 3.5776 | 0.003 | 0.0075 |
| Our DFT code | r2scan+rvv10 (spin) | 500 | Ti12Xe12O36 | 22.858 | 20 | −115464.63415 | 1.3500 3.5776 | 0.004 | 0.0020 |
| Our DFT code | r2scan+rvv10 (spin) | 500 | Ti12Xe12O36 | 22.406 | 20 | −115464.65276 | 1.5257 3.7734 | 0.199 | 0.0021 |
| Our DFT code | r2scan+rvv10 (spin) | 500 | Ti12Xe12O36 | 23.320 | 20 | −115464.63945 | 1.1750 3.4047 | −0.154 | 0.0006 |
| Our DFT code | r2scan+rvv10 (spin) | 500 | Ti12Xe12O36 | 22.406 | 20 | −115464.65274 | 1.5259 3.7735 | 0.201 | 0.0014 |
| Our DFT code | r2scan+rvv10 (spin) | 500 | Ti12Xe12O36 | 23.320 | 20 | −115464.63947 | 1.1750 3.4045 | −0.156 | 0.0005 |
